# Thermal expansion and heat capacity: Ra2HoIn2I13, polymorph S1

The nominal charges in Ra2HoIn2I13 are Ra +2, Ho +3, In +3 and I -1.

The potential here is PET-MAD (pet-mad-s v1.6.0), an open one that learned r²SCAN and covers these elements. It has no spin–orbit coupling, and no bar covers that. Ra is given a mass of 226.03, and the heat and damage of radioactive decay are left out.

## Polymorph S1

The structure (P1, 36 atoms) was taken from DFT and relaxed again in PET-MAD, since phonons need a structure at rest in the forces that are used. Its volume went from 47.031 to 48.880 Å³ per atom, a change of 3.9%, and the furthest that an atom moved within the cell was 0.235 Å. The conventional cell is then a = 11.586, b = 11.567 and c = 16.270 Å, with α = 91.7°, β = 110.5° and γ = 117.7°.

The force constants come from moving each of the 36 atoms of the primitive cell by ±0.02 Å along three axes, in a supercell of 144 atoms whose shortest repeat is 19.8 Å. On a mesh of 8×10×6 wave vectors, which avoids Γ, the frequencies reach 6.25 THz and average 2.09 THz. As interpolated, the lowest is imaginary, at 0.02i THz, and the 0.04% of the modes that are imaginary or under 0.1 THz are left out of every sum.

The harmonic modes give the following.

| T (K) | Heat capacity at a fixed cell (J/(K mol of atoms)) | Vibrational entropy (J/(K mol of atoms)) |
| --- | --- | --- |
| 50 | 17.98 | 18.06 |
| 100 | 22.36 | 32.20 |
| 150 | 23.67 | 41.55 |
| 200 | 24.19 | 48.44 |
| 250 | 24.45 | 53.87 |
| 300 | 24.59 | 58.35 |
| 350 | 24.68 | 62.14 |
| 400 | 24.74 | 65.44 |
| 450 | 24.78 | 68.36 |
| 500 | 24.81 | 70.97 |
| 600 | 24.85 | 75.50 |
| 700 | 24.87 | 79.33 |
| 800 | 24.88 | 82.65 |
| 900 | 24.89 | 85.58 |
| 1000 | 24.90 | 88.21 |

As a test, six supercells were drawn from the harmonic phonons' own distribution of displacements, with zero-point motion. This is the rms force that the harmonic constants miss in them, as a share of the whole, at the first of 100, 300 and 600 K where it passes 40%. A large share need not shift an element's mean frequency much.

| T (K) | All atoms of S1 | In | I | Ho | Ra |
| --- | --- | --- | --- | --- | --- |
| 300 | 35% | 32% | 35% | 38% | 46% |
| 600 | 54% | 49% | 54% | 49% | 65% |

Polymorph S1's thermal expansion couldn't be calculated. To first order, warming to 300 K would strain it by 0.6% in the mean and 3.9% along one direction, and that theory is used only up to 1.7% and 3%. On the 8×10×6 mesh that gives the expansion, which can miss softer modes between its points, its lowest interpolated branch reaches 0.02i THz, and so soft a branch can make the strains from warming far too large. With the force constants interpolated between the supercell's own wave vectors, S1 has imaginary modes down to 0.02i THz, which are left out of any sum that meets them. They may be artefacts of that interpolation. In S1 54% of the rms force at 600 K isn't harmonic, so its values at that temperature and above are rough. For Ra in S1 46% of the rms force isn't harmonic at 300 K, so that element's motion is rough from there. No separate long-range electric term is added to the phonons, so the splitting of longitudinal from transverse optical modes is missing at Γ and rough near it. Values above room temperature assume that the phase survives.
